# Adsorption in HSE06 for S1: Na5SbO

Its self-consistent runs, the preliminary ones and those for corrections included. Energies and band edges depend on the cutoff and k-points, and different programs and functionals share no zero. A gap that is reported also takes in k-points off these meshes
| Program | Functional | Cutoff (eV) | Cell | Å³/atom | k-points | Energy (eV) | Band edges on its mesh (eV) | Pressure (GPa) | Largest force (eV/Å) |
| --- | --- | --- | --- | --- | --- | --- | --- | --- | --- |
| Our DFT code | r2scan+rvv10 | 500 | Na20Sb4O4 | 21.218 | 8 | −58040.26262 | 4.0935 5.4451 | 0.156 | 0.0263 |
| Our DFT code | r2scan+rvv10 | 500 | Na20Sb4O4 | 21.327 | 8 | −58040.27099 | 4.0509 5.3952 | 0.001 | 0.0063 |
| Our DFT code | r2scan+rvv10 | 500 | Na20Sb4O4 | 21.327 | 22 | −58040.27802 | 4.0499 5.3948 | 0.005 | 0.0061 |
| Our DFT code | r2scan+rvv10 | 500 | Na20Sb4O4 | 37.759 | 4 | −58038.12502 | 0.6964 1.9252 | −0.214 | 0.0169 |
| Our DFT code | r2scan+rvv10 (spin) | 500 | Na20Sb4O4H1 | 36.457 | 4 | −58053.04902 |  | −0.144 | 0.2773 |
| Our DFT code | r2scan+rvv10 (spin) | 500 | Na20Sb4O4H1 | 36.457 | 5 | −58052.74230 |  | 0.081 | 0.4085 |
| Our DFT code | r2scan+rvv10 (spin) | 500 | Na20Sb4O4H1 | 36.457 | 5 | −58052.74230 |  | 0.081 | 0.4083 |
| Our DFT code | r2scan+rvv10 (spin) | 500 | Na20Sb4O4H1 | 36.457 | 5 | −58053.05207 |  | −0.139 | 0.3032 |
| Our DFT code | r2scan+rvv10 (spin) | 500 | Na20Sb4O4H1 | 36.457 | 5 | −58053.11125 |  | −0.057 | 0.3137 |
| Our DFT code | r2scan+rvv10 (spin) | 500 | Na20Sb4O4H1 | 36.457 | 5 | −58053.10297 |  | −0.055 | 0.3090 |
| Our DFT code | r2scan+rvv10 (spin) | 500 | Na20Sb4O4H1 | 36.457 | 5 | −58052.83466 |  | −0.094 | 0.1667 |
| Our DFT code | r2scan+rvv10 (spin) | 500 | Na20Sb4O4H1 | 36.457 | 4 | −58053.65644 |  | −0.054 | 0.3445 |
| Our DFT code | r2scan+rvv10 (spin) | 500 | Na20Sb4O4H1 | 36.457 | 4 | −58053.80066 |  | −0.083 | 0.4891 |
| Our DFT code | r2scan+rvv10 (spin) | 500 | Na20Sb4O4H1 | 36.457 | 5 | −58053.86373 |  | −0.119 | 0.1138 |
| Our DFT code | r2scan+rvv10 (spin) | 500 | Na20Sb4O4H1 | 36.457 | 13 | −58053.15184 |  | −0.058 | 0.3167 |
| Our DFT code | r2scan+rvv10 | 500 | Na20Sb4O4 | 37.759 | 9 | −58038.17176 | 0.6882 1.9228 | −0.215 | 0.0166 |
| Our DFT code | r2scan+rvv10 | 500 | Na20Sb4O4 | 37.759 | 5 | −58038.08592 | 0.7071 1.9129 | −0.221 | 0.0486 |
| Our DFT code | r2scan+rvv10 | 500 | Na20Sb4O4 | 37.759 | 4 | −58038.12502 | 0.6962 1.9251 | −0.214 | 0.0169 |
| Our DFT code | r2scan+rvv10 | 500 | H2 | 975.000 | 1 | −31.80144 | −10.7585 0.1427 | 0.000 | 0.0074 |
